# Phonons of S119 in DFT: Ca3Sc2P4O16

Calculated with VASP (r²SCAN+rVV10) and phonopy.

## The displacements

| Run | Atom | Displacement (Å) | Energy above the undisplaced cell (meV) | Restoring force over displacement (eV/Å²) | Electronic steps |
| --- | --- | --- | --- | --- | --- |
| 1 | O 1 | −0.0051 −0.0092 0.0170 | 1.43 | 9.587 | 11 |
| 2 | O 1 | 0.0168 −0.0108 −0.0000 | 5.54 | 30.558 | 11 |
| 3 | O 1 | 0.0169 0.0107 0.0000 | 1.63 | 11.717 | 11 |
| 4 | O 5 | −0.0051 −0.0092 0.0170 | 7.70 | 40.849 | 11 |
| 5 | O 5 | 0.0168 −0.0108 −0.0000 | 2.16 | 13.880 | 11 |
| 6 | O 5 | 0.0169 0.0107 0.0000 | 3.64 | 22.087 | 11 |
| 7 | O 13 | −0.0051 −0.0092 0.0170 | 1.33 | 10.947 | 11 |
| 8 | O 13 | 0.0168 −0.0108 −0.0000 | 2.38 | 14.824 | 11 |
| 9 | O 13 | 0.0169 0.0107 0.0000 | 2.48 | 14.859 | 11 |
| 10 | O 17 | −0.0051 −0.0092 0.0170 | 4.48 | 25.490 | 11 |
| 11 | O 17 | 0.0168 −0.0108 −0.0000 | 5.91 | 33.643 | 11 |
| 12 | O 17 | 0.0169 0.0107 0.0000 | 1.30 | 10.366 | 11 |
| 13 | O 21 | −0.0051 −0.0092 0.0170 | 5.83 | 32.135 | 11 |
| 14 | O 21 | 0.0168 −0.0108 −0.0000 | 1.33 | 9.427 | 11 |
| 15 | O 21 | 0.0169 0.0107 0.0000 | 4.59 | 26.176 | 11 |
| 16 | O 25 | −0.0051 −0.0092 0.0170 | 5.06 | 29.421 | 11 |
| 17 | O 25 | 0.0168 −0.0108 −0.0000 | 0.73 | 7.121 | 11 |
| 18 | O 25 | 0.0169 0.0107 0.0000 | 2.11 | 13.276 | 11 |
| 19 | O 29 | −0.0051 −0.0092 0.0170 | 0.86 | 8.659 | 11 |
| 20 | O 29 | 0.0168 −0.0108 −0.0000 | 5.67 | 31.436 | 11 |
| 21 | O 29 | 0.0169 0.0107 0.0000 | 5.75 | 30.818 | 11 |
| 22 | O 49 | −0.0051 −0.0092 0.0170 | 1.50 | 11.183 | 11 |
| 23 | O 49 | 0.0168 −0.0108 −0.0000 | 4.70 | 27.037 | 11 |
| 24 | O 49 | 0.0169 0.0107 0.0000 | 6.91 | 38.454 | 11 |
| 25 | P 65 | −0.0051 −0.0092 0.0170 | 12.47 | 65.239 | 11 |
| 26 | P 65 | 0.0168 −0.0108 −0.0000 | 12.76 | 66.973 | 11 |
| 27 | P 65 | 0.0169 0.0107 0.0000 | 11.66 | 60.995 | 11 |
| 28 | P 73 | −0.0051 −0.0092 0.0170 | 11.01 | 58.061 | 11 |
| 29 | P 73 | 0.0168 −0.0108 −0.0000 | 12.45 | 65.904 | 11 |
| 30 | P 73 | 0.0169 0.0107 0.0000 | 12.09 | 64.523 | 11 |
| 31 | Ca 81 | −0.0051 −0.0092 0.0170 | 0.98 | 8.673 | 11 |
| 32 | Ca 81 | 0.0168 −0.0108 −0.0000 | 0.68 | 6.957 | 11 |
| 33 | Ca 81 | 0.0169 0.0107 0.0000 | 0.71 | 6.379 | 11 |
| 34 | Ca 85 | −0.0051 −0.0092 0.0170 | 0.28 | 4.746 | 11 |
| 35 | Ca 85 | 0.0168 −0.0108 −0.0000 | 0.53 | 5.968 | 11 |
| 36 | Ca 85 | 0.0169 0.0107 0.0000 | 2.11 | 13.865 | 11 |
| 37 | Sc 93 | −0.0051 −0.0092 0.0170 | 2.36 | 15.447 | 11 |
| 38 | Sc 93 | 0.0168 −0.0108 −0.0000 | 2.01 | 13.141 | 11 |
| 39 | Sc 93 | 0.0169 0.0107 0.0000 | 2.47 | 15.144 | 11 |
| 40 | O 1 | 0.0051 0.0092 −0.0170 | 1.14 | 9.903 | 11 |
| 41 | O 1 | −0.0168 0.0108 0.0000 | 5.84 | 33.017 | 11 |
| 42 | O 1 | −0.0169 −0.0107 −0.0000 | 1.74 | 11.784 | 11 |
| 43 | O 5 | 0.0051 0.0092 −0.0170 | 8.19 | 45.307 | 11 |
| 44 | O 5 | −0.0168 0.0108 0.0000 | 2.17 | 14.381 | 11 |
| 45 | O 5 | −0.0169 −0.0107 −0.0000 | 3.77 | 21.611 | 11 |
| 46 | O 13 | 0.0051 0.0092 −0.0170 | 1.74 | 11.010 | 11 |
| 47 | O 13 | −0.0168 0.0108 0.0000 | 2.24 | 14.877 | 11 |
| 48 | O 13 | −0.0169 −0.0107 −0.0000 | 2.15 | 14.875 | 11 |
| 49 | O 17 | 0.0051 0.0092 −0.0170 | 4.24 | 24.741 | 11 |
| 50 | O 17 | −0.0168 0.0108 0.0000 | 5.73 | 31.184 | 11 |
| 51 | O 17 | −0.0169 −0.0107 −0.0000 | 1.44 | 10.019 | 11 |
| 52 | O 21 | 0.0051 0.0092 −0.0170 | 6.29 | 35.107 | 11 |
| 53 | O 21 | −0.0168 0.0108 0.0000 | 1.11 | 9.406 | 11 |
| 54 | O 21 | −0.0169 −0.0107 −0.0000 | 4.20 | 24.451 | 11 |
| 55 | O 25 | 0.0051 0.0092 −0.0170 | 5.62 | 30.627 | 11 |
| 56 | O 25 | −0.0168 0.0108 0.0000 | 0.77 | 7.019 | 11 |
| 57 | O 25 | −0.0169 −0.0107 −0.0000 | 1.77 | 12.761 | 11 |
| 58 | O 29 | 0.0051 0.0092 −0.0170 | 1.29 | 8.742 | 11 |
| 59 | O 29 | −0.0168 0.0108 0.0000 | 6.10 | 34.065 | 11 |
| 60 | O 29 | −0.0169 −0.0107 −0.0000 | 5.80 | 33.547 | 11 |
| 61 | O 49 | 0.0051 0.0092 −0.0170 | 1.63 | 11.118 | 11 |
| 62 | O 49 | −0.0168 0.0108 0.0000 | 4.49 | 25.496 | 11 |
| 63 | O 49 | −0.0169 −0.0107 −0.0000 | 6.45 | 35.042 | 11 |
| 64 | P 65 | 0.0051 0.0092 −0.0170 | 13.08 | 69.185 | 11 |
| 65 | P 65 | −0.0168 0.0108 0.0000 | 12.57 | 66.335 | 11 |
| 66 | P 65 | −0.0169 −0.0107 −0.0000 | 11.96 | 63.717 | 11 |
| 67 | P 73 | 0.0051 0.0092 −0.0170 | 10.54 | 56.334 | 11 |
| 68 | P 73 | −0.0168 0.0108 0.0000 | 12.50 | 65.566 | 11 |
| 69 | P 73 | −0.0169 −0.0107 −0.0000 | 12.19 | 63.585 | 11 |
| 70 | Ca 81 | 0.0051 0.0092 −0.0170 | 1.12 | 8.445 | 11 |
| 71 | Ca 81 | −0.0168 0.0108 0.0000 | 0.76 | 6.864 | 11 |
| 72 | Ca 81 | −0.0169 −0.0107 −0.0000 | 0.48 | 6.250 | 11 |
| 73 | Sc 93 | 0.0051 0.0092 −0.0170 | 2.50 | 15.545 | 11 |
| 74 | Sc 93 | −0.0168 0.0108 0.0000 | 1.86 | 12.828 | 11 |
| 75 | Sc 93 | −0.0169 −0.0107 −0.0000 | 2.23 | 15.035 | 11 |
| 76 | Ca 85 | 0.0051 0.0092 −0.0170 | 0.28 | 4.746 | 11 |
| 77 | Ca 85 | −0.0168 0.0108 0.0000 | 0.53 | 5.965 | 11 |
| 78 | Ca 85 | −0.0169 −0.0107 −0.0000 | 2.11 | 13.865 | 11 |

## The run that the report quotes

```
DAV:   5    -0.107582317280E+04    0.78111E-02   -0.26739E-02  1576   0.529E-01    0.421E-01
DAV:   6    -0.107582347039E+04   -0.29759E-03   -0.78603E-03  1552   0.343E-01    0.990E-02
DAV:   7    -0.107582349454E+04   -0.24148E-04   -0.74311E-04  1616   0.100E-01    0.680E-02
DAV:   8    -0.107582346827E+04    0.26269E-04   -0.11735E-04  1520   0.496E-02    0.413E-02
DAV:   9    -0.107582345250E+04    0.15776E-04   -0.63785E-05  1536   0.264E-02    0.155E-02
DAV:  10    -0.107582344778E+04    0.47168E-05   -0.27449E-05  1216   0.294E-02    0.851E-03
DAV:  11    -0.107582344730E+04    0.47751E-06   -0.52805E-06   736   0.111E-02
   1 F= -.10758234E+04 E0= -.10758234E+04  d E =-.259600E-12
```

```
  FREE ENERGIE OF THE ION-ELECTRON SYSTEM (eV)
  ---------------------------------------------------
  free  energy   TOTEN  =     -1075.82344730 eV

  energy  without entropy=    -1075.82344730  energy(sigma->0) =    -1075.82344730
 POSITION                                       TOTAL-FORCE (eV/Angst)
 -----------------------------------------------------------------------------------
     15.67885     -4.79464      7.75657         0.004313      0.000632     -0.007286
      0.73529     -4.81123      7.76718        -0.001456      0.008612     -0.003211
      5.71648     -4.80570      7.76364         0.001773      0.006039     -0.007171
     10.69766     -4.80017      7.76010        -0.006753     -0.005116      0.000334
     14.04463     -4.61634      5.43651         0.014236     -0.000230     -0.013006
      9.18101      1.73544      5.46081         0.004706      0.009413     -0.005122
      4.08226     -4.62740      5.44358         0.008040     -0.000870     -0.018765
      9.06344     -4.62187      5.44004        -0.002856      0.004739      0.000765
     11.41101     -0.26216      1.58876         0.011607      0.001668      0.022502
     16.39220     -0.25664      1.58523        -0.012283     -0.004509      0.017022
      1.44864     -0.27322      1.59584        -0.001898     -0.004043      0.008605
      6.42982     -0.26769      1.59230        -0.001409     -0.001609      0.010026
      4.96153      1.08111      3.10580        -0.007361      0.001341      0.004398
      9.94271      1.08664      3.10226        -0.000016     -0.003540      0.003674
      4.84396     -5.27620      3.08503        -0.024056     -0.027748      0.006338
      9.82514     -5.27067      3.08150        -0.011065     -0.008217      0.002619
     14.11851     -2.99073      3.50531         0.003791      0.027482     -0.019917
      9.25489      3.36105      3.52961         0.006039     -0.000783     -0.002694
      4.15614     -3.00179      3.51238         0.004599     -0.010261     -0.002768
      9.13732     -2.99626      3.50884         0.002562      0.002042     -0.005002
     11.33247     -2.64683      1.84932         0.002096      0.009451      0.002479
     16.31366     -2.64130      1.84578        -0.012495      0.007309      0.005967
     11.45004      3.71048      1.87009        -0.005665     -0.004126      0.004293
      6.35128     -2.65236      1.85286        -0.006422     -0.000088      0.004791
      3.23908      1.79383      0.42210        -0.003856     -0.003372      0.010481
      8.22027      1.79936      0.41856        -0.004058     -0.005966      0.009336
     13.20146      1.80489      0.41502        -0.007478     -0.011507      0.025885
      8.10270     -4.55795      0.39779        -0.001540     -0.007347      0.012578
     13.59764     -1.52632      1.21441        -0.000259     -0.000338      0.024526
      8.73402      4.82546      1.23871        -0.009041     -0.008589      0.006979
      3.63526     -1.53737      1.22149        -0.005006     -0.008954      0.009126
      8.61645     -1.53185      1.21795        -0.002118     -0.009053      0.006330
     12.28353      0.20833      6.26737         0.034046     -0.016588     -0.189566
      7.18477     -6.15450      6.25014         0.005340      0.001097     -0.011303
     12.16596     -6.14897      6.24661         0.006524     -0.006025     -0.010994
      7.30234      0.20280      6.27091         0.006004      0.004434     -0.008625
     13.49222     -3.53049      8.13092         0.014514      0.004033      0.004077
      8.39347     -9.89333      8.11369         0.003117      0.011084     -0.005157
      3.52985     -3.54155      8.13799         0.006050      0.011323     -0.004098
      8.51104     -3.53602      8.13446        -0.005050      0.006411     -0.003203
      3.92603     -6.87276      8.93738         0.007514      0.009245      0.002471
      8.90722     -6.86723      8.93385         0.007328      0.010300      0.002876
     13.88840     -6.86170      8.93031         0.003313      0.007455      0.000039
      9.02479     -0.50992      8.95461         0.001891      0.007414     -0.000311
     13.04523     -0.44047      3.90882         0.303478      0.217476     -0.581291
      7.94648     -6.80331      3.89160        -0.006793     -0.007312     -0.000839
      3.08286     -0.45153      3.91590        -0.001245     -0.007683     -0.003621
      8.06404     -0.44600      3.91236        -0.002442     -0.005228     -0.002249
     15.79395     -1.10699      4.78580        -0.017692      0.002440     -0.014369
     10.69519     -7.46982      4.76857        -0.003097     -0.002265      0.001121
      5.83157     -1.11805      4.79288        -0.001624     -0.001452      0.002100
     10.81276     -1.11252      4.78934         0.081626      0.057709     -0.097952
     12.97135     -2.06608      5.84002        -0.138431      0.332175     -0.241229
      7.87260     -8.42892      5.82280        -0.008381      0.002176     -0.001522
      3.00898     -2.07714      5.84710        -0.003419     -0.000731     -0.001143
      7.99016     -2.07161      5.84356        -0.007726     -0.001499      0.000388
      5.67745     -8.77835      7.48232         0.013263     -0.002885      0.002427
      0.81383     -2.42657      7.50662         0.004827      0.001778      0.001562
      5.79502     -2.42104      7.50308         0.005316     -0.001177      0.000138
     10.77620     -2.41551      7.49955        -0.010748     -0.013566      0.016769
     11.29591     -3.94982      4.55953        -0.012463     -0.007133     -0.017457
      6.43230      2.40196      4.58383         0.000435      0.003392     -0.009049
      1.33354     -3.96088      4.56660         0.004689     -0.003881     -0.015603
      6.31473     -3.95535      4.56307        -0.007124     -0.004088     -0.010658
     12.29350     -0.87288      5.14667        -0.342683     -0.611024      1.196059
      7.18967     -7.24495      5.14644         0.012300      0.003555      0.009979
      2.32605     -0.89317      5.17075        -0.000447      0.006638      0.009416
      7.30724     -0.88764      5.16721        -0.000220      0.000698      0.004602
     14.80144     -4.17470      4.18166        -0.001619     -0.014930      0.025074
      9.93782      2.17708      4.20596        -0.007602      0.002484      0.005543
      4.83906     -4.18575      4.18873         0.013475      0.028120      0.014371
      9.82025     -4.18023      4.18520         0.018953      0.003244      0.006493
     12.06810     -1.52999      1.03349        -0.009707     -0.012772     -0.028603
     17.04929     -1.52446      1.02995         0.014498     -0.001474     -0.014390
      2.10573     -1.54105      1.04056         0.008006      0.005196     -0.011647
      7.08691     -1.53552      1.03702         0.003332      0.001094     -0.014319
     15.02176     -3.52682      8.31185        -0.020078      0.002103     -0.005591
      0.07820     -3.54341      8.32246        -0.001835     -0.010602     -0.002017
      5.05939     -3.53788      8.31892        -0.006328     -0.004661      0.001396
     10.04057     -3.53235      8.31538         0.010599      0.012449     -0.020401
      4.67867     -6.66239      6.78093        -0.027599     -0.027248      0.014160
      9.65986     -6.65686      6.77739         0.002404     -0.003587     -0.000765
      4.79624     -0.30508      6.80169        -0.002501     -0.003535     -0.001266
      9.77743     -0.29955      6.79815         0.037307     -0.022757     -0.010429
      9.90359     -3.16760     -0.01746        -0.005850     -0.003272     -0.002907
      5.03997      3.18418      0.00685         0.001029     -0.005297     -0.006418
     10.02116      3.18971      0.00331         0.002130      0.000189     -0.003692
      4.92240     -3.17312     -0.01392         0.001137      0.002049     -0.019968
     12.33125     -4.76279      2.55071        -0.000969      0.002628      0.003527
      7.46763      1.58899      2.57502         0.000768      0.003707     -0.000366
     12.44882      1.59452      2.57148        -0.006395      0.047922     -0.032087
      7.35006     -4.76832      2.55425         0.009458      0.011774     -0.003298
     12.25142     -3.96275      6.40837         0.008109      0.075929     -0.017710
      7.38780      2.38902      6.43267        -0.009635     -0.004591      0.005632
      2.28904     -3.97381      6.41544        -0.012702     -0.023518      0.016104
      7.27023     -3.96828      6.41190         0.001354      0.000433      0.006544
     14.83845     -1.09406      2.93697         0.094827     -0.029173     -0.047625
      9.73969     -7.45689      2.91974         0.009487      0.006322      0.000443
      4.87607     -1.10511      2.94404         0.006587      0.006690     -0.002735
      9.85726     -1.09958      2.94050        -0.019304     -0.005671      0.009051
 -----------------------------------------------------------------------------------
    total drift:                                0.000660     -0.000805      0.000678
```

## Frequencies at the wave vectors that the supercell holds, in THz

(0.500, 0.000, 0.500): 1.73 3.01 3.10 3.52 3.73 3.86 4.04 4.18 4.57 4.82 5.13 5.26 5.32 5.55 5.65 5.89 6.30 6.53 6.54 6.86 7.13 7.15 7.27 7.40 7.50 7.92 7.92 8.20 8.38 8.44 8.68 8.79 8.89 8.94 8.96 9.58 10.05 10.43 10.83 12.02 12.31 12.59 12.96 13.73 14.56 14.62 15.47 15.88 16.26 16.51 16.73 17.28 17.64 18.07 18.29 18.62 18.89 18.99 19.38 27.96 28.18 28.93 29.26 29.75 29.85 30.09 30.09 31.44 31.83 32.07 32.20 32.50 32.94 33.86 34.49

(0.250, 0.500, −0.250): 1.77 3.20 3.38 3.48 3.78 3.95 4.32 4.53 4.69 4.79 4.95 5.10 5.28 5.78 5.91 5.99 6.25 6.33 6.46 6.57 6.76 7.10 7.21 7.31 7.45 7.62 7.98 8.10 8.40 8.45 8.59 8.91 9.15 9.33 9.67 9.88 10.23 10.53 10.75 12.10 12.40 12.77 13.18 14.11 14.43 14.79 14.83 16.06 16.27 16.50 16.71 17.31 17.88 18.12 18.43 18.55 18.68 18.80 19.10 27.98 28.26 29.14 29.29 29.57 29.84 30.07 30.38 31.33 31.56 31.78 32.08 32.54 33.26 33.65 34.51

Further known sources of error: the phonons' missing dipole–dipole term.
